# The study of self-trapping for S6: PtPb3Cl10

Its other runs
| Program | Run | Functional | Cutoff or basis | Atoms | k-mesh | Energy (eV) | Levels round the gap (eV) |
| --- | --- | --- | --- | --- | --- | --- | --- |
| VASP | supercell | pbesol | 300 eV | 56 | one point | −206.13701 | 1.082 1.083 2.993 3.060 |
| VASP | supercell | r2scan+rvv10 | 330 eV | 56 | one point | −1170.73514 | 1.345 1.365 3.460 3.518 |
| VASP | neutral supercell distorted for a carrier | pbesol | 300 eV | 56 | one point | −205.89124 | 1.223 1.332 2.940 2.992 |
| VASP | neutral supercell distorted for a carrier | pbesol | 300 eV | 56 | one point | −205.68656 | 1.193 1.685 2.884 2.926 |
| VASP | neutral supercell distorted for a carrier | pbesol | 300 eV | 56 | one point | −205.66724 | 1.197 1.701 2.878 2.913 |
| VASP | neutral supercell distorted for a carrier | pbesol | 300 eV | 56 | one point | −205.13139 | 1.210 2.254 2.902 2.984 |
| VASP | neutral supercell distorted for a carrier | pbesol | 300 eV | 56 | one point | −205.66522 | 1.190 1.711 2.890 2.925 |
| VASP | neutral supercell distorted for a carrier | pbesol | 300 eV | 56 | one point | −205.84543 | 1.050 1.491 2.966 3.015 |
| VASP | neutral supercell distorted for a carrier | pbesol | 300 eV | 56 | one point | −205.85321 | 1.052 1.486 2.965 3.015 |
| VASP | neutral supercell distorted for a carrier | r2scan+rvv10 | 330 eV | 56 | one point | −1169.63045 | 1.553 2.675 3.349 3.434 |
| VASP | neutral supercell distorted for a carrier | r2scan+rvv10 | 330 eV | 56 | one point | −1170.26684 | 1.449 1.898 3.359 3.391 |
| VASP | supercell | pbesol | 300 eV | 56 | one point | −206.13328 | 1.079 1.084 2.994 3.061 |
| VASP | supercell | pbesol | 300 eV | 56 | one point | −206.13357 | 1.082 1.085 2.994 3.061 |
